# Thermoelectric transport: Li2Pb3XeO9, polymorph S667

The nominal charges in Li2Pb3XeO9 are Li +1, Pb +4, Xe +4 and O -2.

Seebeck coefficient from the bands alone at 300 K, by net doping, for S667 with a gap of 0.68 eV, in μV/K (VASP, r²SCAN without spin–orbit coupling; BoltzTraP2; ± is the largest change with a tenth of the k-points left out)
| State | Carriers | 10¹⁸ per cm³ | 10¹⁹ | 10²⁰ | 10¹⁹, with the rate following the density of states |
| --- | --- | --- | --- | --- | --- |
| S667 | holes (too heavy for band transport) | +639 | +440 ± 1 | +244 | +402 |

Flat bands
The electrons of S667 have a mass over 30, so a band's Seebeck coefficient doesn't apply to them.

Spins
No Hubbard term is added. The moments were started opposed, as in the lowest of the calculated orders that fit this cell, and the cell ended with 0.0 μB. That state is kept at every temperature.

No power factor or zT
Neither is given for holes and electrons, since their scattering wasn't calculated.
